# Self-consistent phonons for CaNi3Sn2: CaNi5Sn3

Its self-consistent runs, the preliminary ones and those for corrections included. Energies and band edges depend on the cutoff and k-points, and different programs and functionals share no zero
| Program | Functional | Cutoff (eV) | Cell | Å³/atom | k-points | Energy (eV) | Pressure (GPa) | Largest force (eV/Å) |
| --- | --- | --- | --- | --- | --- | --- | --- | --- |
| Our DFT code | r2scan+rvv10 | 500 | Ca3Ni9Sn6 | 17.355 | 12 | −94288.47014 | −0.059 | 0.0213 |
| Our DFT code | r2scan+rvv10 | 500 | Ca3Ni9Sn6 | 17.351 | 20 | −94288.45056 | 0.002 | 0.0055 |
| Our DFT code | r2scan+rvv10 | 500 | Ca3Ni9Sn6 | 17.351 | 42 | −94288.46741 | −0.016 | 0.0088 |
| Our DFT code | r2scan+rvv10 | 500 | Ca3Ni9Sn6 | 17.351 | 48 | −94288.47155 | −0.012 | 0.0159 |
| Our DFT code | r2scan+rvv10 | 500 | Ca6Ni18Sn12 | 17.575 | 24 | −188575.20903 | −0.064 | 2.0460 |
| Our DFT code | r2scan+rvv10 | 500 | Ca6Ni18Sn12 | 17.575 | 24 | −188575.31833 | −0.338 | 1.1958 |
| Our DFT code | r2scan+rvv10 | 500 | Ca6Ni18Sn12 | 17.575 | 24 | −188575.34597 | 0.252 | 1.6043 |
| Our DFT code | r2scan+rvv10 | 500 | Ca6Ni18Sn12 | 17.575 | 24 | −188575.45899 | −0.623 | 1.6612 |
| Our DFT code | r2scan+rvv10 | 500 | Ca6Ni18Sn12 | 17.575 | 24 | −188575.69362 | −0.921 | 1.5032 |
| Our DFT code | r2scan+rvv10 | 500 | Ca6Ni18Sn12 | 17.575 | 24 | −188575.33845 | −0.447 | 1.9793 |
| Our DFT code | r2scan+rvv10 | 500 | Ca6Ni18Sn12 | 17.575 | 24 | −188575.30724 | −0.532 | 1.3421 |
| Our DFT code | r2scan+rvv10 | 500 | Ca6Ni18Sn12 | 17.575 | 24 | −188575.35497 | −0.462 | 2.1313 |
| Our DFT code | r2scan+rvv10 | 500 | Ca6Ni18Sn12 | 17.575 | 24 | −188575.27741 | −0.023 | 1.5051 |
| Our DFT code | r2scan+rvv10 | 500 | Ca6Ni18Sn12 | 17.575 | 24 | −188575.34080 | −0.390 | 1.6401 |
| Our DFT code | r2scan+rvv10 | 500 | Ca6Ni18Sn12 | 17.575 | 24 | −188575.54986 | −1.164 | 1.3354 |
| Our DFT code | r2scan+rvv10 | 500 | Ca6Ni18Sn12 | 17.575 | 24 | −188575.44519 | −0.085 | 1.6644 |
